# A search under pressure: Ca2Sn5I2O6

DFT here is VASP in r²SCAN+rVV10.

S36 at 1 GPa, as DFT relaxed it:
P21/m; a 3.996, b 13.034, c 11.298, α 90.0, β 90.0, γ 90.0
Ca 4f 0.249 0.916 0.081
Sn 4f 0.746 0.091 0.571
Sn 4f 0.745 0.068 0.259
Sn 2e 0.989 0.250 0.393
I 2e 0.254 0.250 0.080
I 2e 0.266 0.250 0.751
O 4f 0.749 0.002 0.098
O 4f 0.251 0.022 0.574
O 4f 0.250 0.503 0.274
Ca has 8 I/O at 2.29–3.54 Å; Sn has 2 or 4 I/O at 2.01–4.19 Å.

VASP's OSZICAR for S36 at 1 GPa, and the stress from its OUTCAR, to which the script adds a correction for the finite basis (the Pulay stress):
       N       E                     dE             d eps       ncg     rms          rms(c)
DAV:   1    -0.509141839732E+03   -0.50914E+03   -0.95193E+00 10552   0.408E+01    0.450E+00
DAV:   2    -0.508904799747E+03    0.23704E+00   -0.18493E+00 10944   0.296E+01    0.241E+00
DAV:   3    -0.508922364131E+03   -0.17564E-01   -0.73300E-01 10888   0.957E+00    0.234E+00
DAV:   4    -0.508931088330E+03   -0.87242E-02   -0.13528E-01 10672   0.709E+00    0.139E+00
DAV:   5    -0.508934399153E+03   -0.33108E-02   -0.35488E-02 10736   0.449E+00    0.254E-01
DAV:   6    -0.508935149857E+03   -0.75070E-03   -0.12952E-02 10992   0.183E+00    0.131E-01
DAV:   7    -0.508935290769E+03   -0.14091E-03   -0.23109E-03 11016   0.769E-01    0.985E-02
DAV:   8    -0.508935129372E+03    0.16140E-03   -0.64976E-04 10408   0.441E-01    0.517E-02
DAV:   9    -0.508934844912E+03    0.28446E-03   -0.23853E-04  8520   0.426E-01    0.327E-02
DAV:  10    -0.508934781544E+03    0.63368E-04   -0.47166E-05  5824   0.242E-01    0.127E-02
DAV:  11    -0.508934740742E+03    0.40802E-04   -0.23416E-05  4936   0.106E-01    0.132E-02
DAV:  12    -0.508934725885E+03    0.14857E-04   -0.96055E-06  4536   0.864E-02    0.373E-03
DAV:  13    -0.508934722516E+03    0.33692E-05   -0.65326E-06  4512   0.536E-02
   1 F= -.50893472E+03 E0= -.50893472E+03  d E =-.641574E-16
  in kB       9.40099     7.67597     8.49711     0.00000     0.00000    -0.05237
  external pressure =        8.52 kB  Pullay stress =        0.00 kB

S5 at 1 GPa, as DFT relaxed it:
P1; a 5.760, b 7.593, c 8.030, α 71.4, β 70.3, γ 86.2
Ca 0.280 0.535 0.354
Ca 0.631 0.544 0.659
Sn 0.793 0.239 0.431
Sn 0.216 0.865 0.550
Sn 0.978 0.470 0.985
Sn 0.872 0.836 0.228
Sn 0.146 0.163 0.751
I 0.610 0.814 0.911
I 0.405 0.237 0.107
O 0.994 0.733 0.467
O 0.950 0.329 0.588
O 0.932 0.538 0.230
O 0.237 0.643 0.771
O 0.517 0.744 0.406
O 0.458 0.336 0.560
Ca has 7 I/O at 2.31–3.46 Å; Sn has 2 or 3 I/O at 2.00–3.18 Å.

VASP's OSZICAR for S5 at 1 GPa, and the stress from its OUTCAR, to which the script adds a correction for the finite basis (the Pulay stress):
       N       E                     dE             d eps       ncg     rms          rms(c)
DAV:   1    -0.254408242942E+03   -0.25441E+03   -0.37264E+00  6672   0.346E+01    0.293E+00
DAV:   2    -0.254400217021E+03    0.80259E-02   -0.64073E-01  6840   0.162E+01    0.163E+00
DAV:   3    -0.254428638460E+03   -0.28421E-01   -0.24980E-01  6840   0.629E+00    0.121E+00
DAV:   4    -0.254431651440E+03   -0.30130E-02   -0.39123E-02  6808   0.377E+00    0.968E-01
DAV:   5    -0.254434935972E+03   -0.32845E-02   -0.18338E-02  6728   0.217E+00    0.142E-01
DAV:   6    -0.254434833119E+03    0.10285E-03   -0.30866E-03  6832   0.142E+00    0.109E-01
DAV:   7    -0.254434778247E+03    0.54873E-04   -0.98802E-04  6840   0.299E-01    0.547E-02
DAV:   8    -0.254434687628E+03    0.90619E-04   -0.11108E-04  4736   0.157E-01    0.381E-02
DAV:   9    -0.254434474682E+03    0.21295E-03   -0.14422E-04  5152   0.187E-01    0.194E-02
DAV:  10    -0.254434463638E+03    0.11044E-04   -0.23222E-05  3728   0.111E-01    0.869E-03
DAV:  11    -0.254434464689E+03   -0.10509E-05   -0.52807E-06  3192   0.578E-02
   1 F= -.25443446E+03 E0= -.25443446E+03  d E =-.191505E-29
  in kB       8.50386     8.76943     8.91379     0.06027    -0.01051    -0.11093
  external pressure =        8.73 kB  Pullay stress =        0.00 kB

S7 at 1 GPa, as DFT relaxed it:
P1; a 7.667, b 8.126, c 11.331, α 70.4, β 74.4, γ 74.1
Ca 0.545 0.038 0.322
Ca 0.545 0.011 0.656
Ca 0.529 0.535 0.826
Ca 0.531 0.513 0.151
Sn 0.240 0.823 0.616
Sn 0.866 0.167 0.395
Sn 0.482 0.031 0.003
Sn 0.832 0.674 0.555
Sn 0.166 0.301 0.455
Sn 0.182 0.348 0.131
Sn 0.845 0.672 0.894
Sn 0.470 0.500 0.487
Sn 0.865 0.183 0.060
Sn 0.158 0.809 0.953
I 0.822 0.149 0.769
I 0.238 0.859 0.265
I 0.831 0.639 0.254
I 0.237 0.352 0.756
O 0.732 0.730 0.736
O 0.328 0.818 0.775
O 0.536 0.651 0.584
O 0.645 0.265 0.518
O 0.747 0.943 0.469
O 0.341 0.053 0.517
O 0.737 0.243 0.243
O 0.326 0.314 0.270
O 0.627 0.081 0.107
O 0.600 0.777 0.997
O 0.732 0.444 0.972
O 0.319 0.549 0.017
Ca has 6 or 7 I/O at 2.27–3.47 Å; Sn has 2 to 4 I/O at 2.00–3.27 Å.

VASP's OSZICAR for S7 at 1 GPa, and the stress from its OUTCAR, to which the script adds a correction for the finite basis (the Pulay stress):
       N       E                     dE             d eps       ncg     rms          rms(c)
DAV:   1    -0.517868458574E+03   -0.51787E+03   -0.61725E+01  9536   0.136E+02    0.196E+01
DAV:   2    -0.508400759406E+03    0.94677E+01   -0.22485E+01  9608   0.113E+02    0.544E+00
DAV:   3    -0.508891991174E+03   -0.49123E+00   -0.15491E+01  9792   0.437E+01    0.669E+00
DAV:   4    -0.508813490457E+03    0.78501E-01   -0.29705E+00  9832   0.253E+01    0.165E+00
DAV:   5    -0.508829043709E+03   -0.15553E-01   -0.36599E-01  9792   0.125E+01    0.103E+00
DAV:   6    -0.508839551192E+03   -0.10507E-01   -0.11318E-01  9672   0.352E+00    0.456E-01
DAV:   7    -0.508840695904E+03   -0.11447E-02   -0.23766E-02  9504   0.257E+00    0.281E-01
DAV:   8    -0.508840887924E+03   -0.19202E-03   -0.67983E-03  9808   0.115E+00    0.203E-01
DAV:   9    -0.508840770794E+03    0.11713E-03   -0.18857E-03  9328   0.695E-01    0.171E-01
DAV:  10    -0.508840314149E+03    0.45665E-03   -0.11600E-03  8600   0.574E-01    0.475E-02
DAV:  11    -0.508840255011E+03    0.59138E-04   -0.63006E-04  8120   0.168E-01    0.401E-02
DAV:  12    -0.508840233700E+03    0.21312E-04   -0.17214E-05  4264   0.865E-02    0.323E-02
DAV:  13    -0.508840209567E+03    0.24132E-04   -0.47983E-05  5320   0.173E-01    0.243E-02
DAV:  14    -0.508840176358E+03    0.33209E-04   -0.46007E-05  5264   0.948E-02    0.246E-02
DAV:  15    -0.508840169005E+03    0.73529E-05   -0.67620E-06  3944   0.696E-02
   1 F= -.50884017E+03 E0= -.50884017E+03  d E =-.185096E-13
  in kB       8.38858     8.24799     8.12076    -0.00470    -0.00583    -0.11363
  external pressure =        8.25 kB  Pullay stress =        0.00 kB

S1 at 1 GPa, as DFT relaxed it:
P-1; a 8.261, b 9.352, c 10.144, α 70.5, β 83.9, γ 64.7
Ca 2i 0.966 0.920 0.373
Ca 1f 0.500 0.000 0.500
Ca 1a 0.000 0.000 0.000
Sn 2i 0.387 0.834 0.247
Sn 2i 0.298 0.670 0.634
Sn 2i 0.113 0.229 0.204
Sn 2i 0.206 0.292 0.826
Sn 2i 0.439 0.845 0.844
I 2i 0.236 0.350 0.510
I 2i 0.227 0.617 0.105
O 2i 0.128 0.010 0.175
O 2i 0.019 0.834 0.617
O 2i 0.664 0.127 0.347
O 2i 0.271 0.756 0.422
O 2i 0.384 0.049 0.287
O 2i 0.206 0.068 0.837
Ca has 6 or 7 I/O at 2.21–3.43 Å; Sn has 3 I/O at 1.99–3.36 Å.

VASP's OSZICAR for S1 at 1 GPa, and the stress from its OUTCAR, to which the script adds a correction for the finite basis (the Pulay stress):
       N       E                     dE             d eps       ncg     rms          rms(c)
DAV:   1    -0.516916717138E+03   -0.51692E+03   -0.52699E+01  9528   0.112E+02    0.180E+01
DAV:   2    -0.508833438520E+03    0.80833E+01   -0.18779E+01  9752   0.101E+02    0.497E+00
DAV:   3    -0.509033049925E+03   -0.19961E+00   -0.13323E+01  9752   0.437E+01    0.638E+00
DAV:   4    -0.508992156552E+03    0.40893E-01   -0.28481E+00  9848   0.243E+01    0.169E+00
DAV:   5    -0.508984444008E+03    0.77125E-02   -0.37833E-01  9856   0.122E+01    0.918E-01
DAV:   6    -0.508994054416E+03   -0.96104E-02   -0.13657E-01  9840   0.352E+00    0.595E-01
DAV:   7    -0.508995869474E+03   -0.18151E-02   -0.32604E-02  9752   0.272E+00    0.348E-01
DAV:   8    -0.508995864054E+03    0.54204E-05   -0.88653E-03  9848   0.124E+00    0.262E-01
DAV:   9    -0.508995467254E+03    0.39680E-03   -0.20569E-03  9752   0.657E-01    0.165E-01
DAV:  10    -0.508995117219E+03    0.35003E-03   -0.18277E-03  9160   0.577E-01    0.424E-02
DAV:  11    -0.508995124318E+03   -0.70994E-05   -0.42236E-04  8584   0.246E-01    0.416E-02
DAV:  12    -0.508995090786E+03    0.33533E-04   -0.53135E-05  5296   0.150E-01    0.283E-02
DAV:  13    -0.508995028382E+03    0.62404E-04   -0.49197E-05  5448   0.874E-02    0.261E-02
DAV:  14    -0.508995025418E+03    0.29642E-05   -0.12415E-05  4248   0.664E-02
   1 F= -.50899503E+03 E0= -.50899503E+03  d E =-.293497E-16
  in kB       8.15123     8.11309     8.22445    -0.01195    -0.19177    -0.03096
  external pressure =        8.16 kB  Pullay stress =        0.00 kB

SnI2 at 1 GPa, as DFT relaxed it:
Pnma; a 9.129, b 4.352, c 11.023, α 90.0, β 90.0, γ 90.0
Sn 4c 0.626 0.250 0.832
I 4c 0.515 0.250 0.328
I 4c 0.170 0.750 0.448
Sn has 5 I at 2.99–3.28 Å.

VASP's OSZICAR for SnI2 at 1 GPa, and the stress from its OUTCAR, to which the script adds a correction for the finite basis (the Pulay stress):
       N       E                     dE             d eps       ncg     rms          rms(c)
DAV:   1    -0.298098100895E+03   -0.29810E+03   -0.37581E+00  2960   0.155E+01    0.377E+00
DAV:   2    -0.298118046722E+03   -0.19946E-01   -0.20056E-01  3312   0.678E+00    0.257E+00
DAV:   3    -0.298135343239E+03   -0.17297E-01   -0.61320E-02  3376   0.179E+00    0.395E-01
DAV:   4    -0.298136651295E+03   -0.13081E-02   -0.94931E-03  3304   0.746E-01    0.146E-01
DAV:   5    -0.298136613919E+03    0.37376E-04   -0.55210E-04  3408   0.286E-01    0.116E-01
DAV:   6    -0.298136219361E+03    0.39456E-03   -0.69984E-04  2936   0.178E-01    0.312E-02
DAV:   7    -0.298136032305E+03    0.18706E-03   -0.17673E-04  2208   0.652E-02    0.150E-02
DAV:   8    -0.298135935411E+03    0.96893E-04   -0.14059E-05  1936   0.591E-02    0.637E-03
DAV:   9    -0.298135886323E+03    0.49088E-04   -0.58566E-06  1488   0.348E-02    0.191E-03
DAV:  10    -0.298135893160E+03   -0.68367E-05   -0.19029E-06  1320   0.312E-02    0.107E-03
DAV:  11    -0.298135886223E+03    0.69374E-05   -0.15057E-06  1272   0.297E-02    0.831E-04
DAV:  12    -0.298135886583E+03   -0.35999E-06   -0.11944E-06  1248   0.240E-02
   1 F= -.29813589E+03 E0= -.29813589E+03  d E =-.592022E-23
  in kB       9.97609     9.54137     9.66499    -0.00000     0.00000     0.00000
  external pressure =        9.73 kB  Pullay stress =        0.00 kB

Sn at 1 GPa, as DFT relaxed it:
I41/amd (origin choice 1); a 5.776, b 5.776, c 3.218, α 90.0, β 90.0, γ 90.0
Sn 4a 0.000 0.000 0.000
Sn has 6 neighbours at 3.00–3.22 Å.

VASP's OSZICAR for Sn at 1 GPa, and the stress from its OUTCAR, to which the script adds a correction for the finite basis (the Pulay stress):
       N       E                     dE             d eps       ncg     rms          rms(c)
DAV:   1    -0.484582178057E+02   -0.48458E+02   -0.87514E-01 19384   0.176E+01    0.932E-01
DAV:   2    -0.484645678426E+02   -0.63500E-02   -0.28048E-02 19808   0.452E+00    0.726E-01
DAV:   3    -0.484696988208E+02   -0.51310E-02   -0.13822E-02 17320   0.307E+00    0.118E-01
DAV:   4    -0.484696675026E+02    0.31318E-04   -0.89718E-04 16992   0.146E+00    0.549E-02
DAV:   5    -0.484695596853E+02    0.10782E-03   -0.34266E-04 17440   0.182E-01    0.259E-02
DAV:   6    -0.484695613329E+02   -0.16475E-05   -0.40435E-05 13328   0.614E-02    0.591E-03
DAV:   7    -0.484695357785E+02    0.25554E-04   -0.49494E-06 13328   0.597E-02    0.169E-03
DAV:   8    -0.484695455673E+02   -0.97888E-05   -0.38735E-07  7768   0.239E-02    0.172E-03
DAV:   9    -0.484695444198E+02    0.11475E-05   -0.20795E-07  7648   0.165E-02    0.256E-04
DAV:  10    -0.484695445735E+02   -0.15376E-06   -0.16480E-07  7408   0.160E-02
   1 F= -.48469545E+02 E0= -.48467018E+02  d E =-.505282E-02
  in kB      12.42604    12.42604    -2.43140     0.00000     0.00000     0.00000
  external pressure =        7.47 kB  Pullay stress =        0.00 kB

CaSnO3 at 1 GPa, as DFT relaxed it:
Pnma; a 5.664, b 7.854, c 5.484, α 90.0, β 90.0, γ 90.0
Ca 4c 0.055 0.250 0.486
Sn 4a 0.500 0.500 0.500
O 8d 0.300 0.445 0.196
O 4c 0.461 0.250 0.605
Ca has 6 O at 2.31–2.61 Å; Sn has 6 O at 2.06 Å.

VASP's OSZICAR for CaSnO3 at 1 GPa, and the stress from its OUTCAR, to which the script adds a correction for the finite basis (the Pulay stress):
       N       E                     dE             d eps       ncg     rms          rms(c)
DAV:   1    -0.264665414616E+03   -0.26467E+03   -0.47674E+00  7776   0.333E+01    0.430E+00
DAV:   2    -0.264665017593E+03    0.39702E-03   -0.53909E-01  7920   0.124E+01    0.202E+00
DAV:   3    -0.264668242578E+03   -0.32250E-02   -0.13796E-01  7920   0.572E+00    0.128E+00
DAV:   4    -0.264670958721E+03   -0.27161E-02   -0.26996E-02  7912   0.170E+00    0.908E-01
DAV:   5    -0.264672054861E+03   -0.10961E-02   -0.38325E-03  7792   0.896E-01    0.269E-01
DAV:   6    -0.264671724418E+03    0.33044E-03   -0.14042E-03  7880   0.640E-01    0.207E-01
DAV:   7    -0.264671764482E+03   -0.40065E-04   -0.30683E-04  7096   0.139E-01    0.104E-01
DAV:   8    -0.264671774333E+03   -0.98508E-05   -0.76536E-05  5184   0.935E-02    0.605E-02
DAV:   9    -0.264671776806E+03   -0.24732E-05   -0.17204E-05  4056   0.483E-02
   1 F= -.26467178E+03 E0= -.26467178E+03  d E =-.103473E-24
  in kB       8.51931     8.68080     8.09469     0.00000     0.00000     0.00000
  external pressure =        8.43 kB  Pullay stress =        0.00 kB

Further known sources of error: forms, sites, paths or phases that the search missed.
